# Optical properties: Li4Fe2SnBr14, polymorph S327

The nominal charges in Li4Fe2SnBr14 are Li +1, Fe +3, Sn +4 and Br -1.

Optical properties of Li4Fe2SnBr14 in polymorph S327
Structure: S327 (P-1), 21 atoms
Spins: parallel, as relaxed; U − J: Fe 2.2 eV, as calculated in VASP for this composition, chosen within the range tried to match HSE06's moment
Method: independent electrons in r²SCAN+rVV10+U, shifted by 0.73 eV to HSE06's gap
Left out: excitons, local fields (not in the ±; a field response has them), transitions that need a phonon, spin–orbit coupling in the spectrum, bands over 29 eV up, transitions within an open shell


VASP, static dielectric tensor before the shift
     E(ev)        X           Y           Z          XY          YZ          ZX
    0.000000    4.072730    3.829948    4.111274   -0.005303    0.092882    0.097073

VASP, HSE06's levels at the band edges (eV)
 spin component 1
 k-point     5 :      -0.5000    0.0000    0.5000
  band No.  band energies     occupation
     82      -1.1935      1.00000
     83      -0.9212      1.00000
     84       1.9054      0.00000
     85       5.3898      0.00000
 spin component 2
 k-point     1 :       0.0000    0.0000    0.0000
  band No.  band energies     occupation
     72      -1.2531      1.00000
     73      -1.0506      1.00000
     74       1.8105      0.00000
     75       1.9527      0.00000

Direct transitions in r²SCAN+rVV10+U, with oscillator strengths f along x, y, z
lowest: 2.089 eV at (0.5, 0, 0.5) in spin 1, (Br p 92%) → (Br p 62% and Sn s 32%), f = 0.0000, 0.0000, 0.0000
lowest with f ≥ 0.05: 2.118 eV at Γ in spin 1, (Br p 92%) → (Br p 61% and Sn s 31%), f = 0.0696, 0.0219, 0.0048

First and highest prominent peaks of the mean ε₂ below 13 eV
3.60 eV: 2.99, Br p → Fe d 62% and Br p → Br p 24%
7.98 eV: 3.63, Br p → Sn p 35% and Br p → Br p 25%
10.28 eV: 5.21, Br p → Br d 31% and Br p → Br p 25%

Gap within each spin, in r²SCAN+U and in HSE06, both at 500 eV on a 2×2×1 mesh plus the band edges' points, with no rVV10 (eV)
spin 1: 2.09, 2.81
spin 2: 2.21, 2.86

Highest prominent peak of the loss function below 25 eV
21.5 eV: 2.10

Colour of daylight after 10 µm (CIELAB)
after the shift: L* 100, a* -6, b* 10
with no shift: L* 64, a* 70, b* 109

Values (± is the change between k-meshes, and at least the last digit; the spectrum's two meshes share their count along a₃)
Gap in r²SCAN+rVV10+U (eV): 2.00
Gap in HSE06 (eV): 2.73 ± 0.09
Least direct gap after the shift (eV): 2.82 ± 0.09
Gap in HSE06 with r²SCAN+U's spin–orbit change (eV): 2.70 ± 0.09
Mean electronic permittivity after the shift: 3.70 ± 0.04
Most that the missing bands could add to it, by the sum rule: 0.09
Mean permittivity with no shift: 4.00
Mean index at 589 nm: 2.017 ± 0.016
Birefringence at 589 nm without local fields: 0.120 ± 0.011
Abbe number: 10 ± 1
Energy at which absorption first reaches 1 per µm (eV): 3.06 ± 0.09
Absorption 0.5 eV above the least direct gap (1/µm): 13.1 ± 0.5
Ideal solar efficiency of a 500 nm film (%): 4.1 ± 0.8
Solar limit of a perfect absorber with the same gap (%): 8.3 ± 1.4

Wall time and hardware
r²SCAN+rVV10+U, self-consistent (for the spectrum), in VASP at 600 eV, 21 atoms of S327 (P-1), 20 k-points, 105 bands: 580 s on 60 CPU cores (Intel(R) Xeon(R) Processor)
r²SCAN+rVV10+U, dielectric function at the held density (for the spectrum), in VASP at 600 eV, 21 atoms of S327 (P-1), 8 k-points, 270 bands: 153 s on 60 CPU cores (Intel(R) Xeon(R) Processor)
r²SCAN+rVV10+U, dielectric function at the held density (for the spectrum), in VASP at 600 eV, 21 atoms of S327 (P-1), 20 k-points, 300 bands: 794 s on 60 CPU cores (Intel(R) Xeon(R) Processor)
r²SCAN+rVV10+U, dipoles at single k-points at the held density (for the spectrum), in VASP at 600 eV, 21 atoms of S327 (P-1), 3 k-points, 120 bands: 98 s on 60 CPU cores (Intel(R) Xeon(R) Processor)
r²SCAN+U, self-consistent (for HSE06's gap), in VASP at 500 eV, 21 atoms of S327 (P-1), 4 k-points, 105 bands: 76 s on 60 CPU cores (Intel(R) Xeon(R) Processor)
r²SCAN+U, continued with the band edges' points (for HSE06's gap), in VASP at 500 eV, 21 atoms of S327 (P-1), 6 k-points, 105 bands: 57 s on 60 CPU cores (Intel(R) Xeon(R) Processor)
HSE06, self-consistent from converged r²SCAN+U orbitals (for HSE06's gap), in VASP at 500 eV, 21 atoms of S327 (P-1), 6 k-points, 90 bands: 163 s on 60 CPU cores (Intel(R) Xeon(R) Processor)
r²SCAN+U and then HSE06, on the second mesh, in VASP at 500 eV, 21 atoms of S327 (P-1): 4 min in all on a machine of 60 CPU cores
r²SCAN+U, self-consistent (for the spin–orbit change), in VASP at 500 eV, 21 atoms of S327 (P-1), 4 k-points, 105 bands: 120 s on 60 CPU cores (Intel(R) Xeon(R) Processor)
r²SCAN+U, continued with the band edges' points (for the spin–orbit change), in VASP at 500 eV, 21 atoms of S327 (P-1), 6 k-points, 105 bands: 96 s on 60 CPU cores (Intel(R) Xeon(R) Processor)
Rough PBE+U steps, only to start the orbitals of spinors (for the spin–orbit change), in VASP at 500 eV, 21 atoms of S327 (P-1), 4 k-points, 210 bands: 84 s on 60 CPU cores (Intel(R) Xeon(R) Processor)
r²SCAN+U with spin–orbit coupling, self-consistent (for the spin–orbit change), in VASP at 500 eV, 21 atoms of S327 (P-1), 4 k-points, 210 bands: 676 s on 60 CPU cores (Intel(R) Xeon(R) Processor)
r²SCAN+U with spin–orbit coupling, continued with the band edges' points (for the spin–orbit change), in VASP at 500 eV, 21 atoms of S327 (P-1), 6 k-points, 205 bands: 400 s on 60 CPU cores (Intel(R) Xeon(R) Processor)

Further known sources of error: the limited number of empty bands.
